# Phonons of Na2Zn5As2Se3 in DFT: NaZn2AsSe

Calculated with VASP (r²SCAN+rVV10) and phonopy.

## The displacements

| Run | Atom | Displacement (Å) | Energy above the undisplaced cell (meV) | Restoring force over displacement (eV/Å²) | Electronic steps |
| --- | --- | --- | --- | --- | --- |
| 1 | Na 1 | 0.0044 −0.0026 0.0193 | 0.52 | 2.291 | 14 |
| 2 | Na 5 | 0.0044 −0.0026 0.0193 | 0.40 | 2.572 | 14 |
| 3 | Zn 9 | 0.0044 −0.0026 0.0193 | 0.09 | 2.356 | 11 |
| 4 | Zn 13 | 0.0044 −0.0026 0.0193 | 1.63 | 6.082 | 11 |
| 5 | Zn 17 | 0.0044 −0.0026 0.0193 | 1.06 | 6.335 | 14 |
| 6 | Zn 21 | 0.0044 −0.0026 0.0193 | 0.40 | 2.299 | 14 |
| 7 | Zn 25 | 0.0044 −0.0026 0.0193 | 1.45 | 7.330 | 13 |
| 8 | As 29 | 0.0044 −0.0026 0.0193 | 1.61 | 7.253 | 14 |
| 9 | As 33 | 0.0044 −0.0026 0.0193 | 1.26 | 5.627 | 14 |
| 10 | Se 37 | 0.0044 −0.0026 0.0193 | 0.79 | 4.402 | 14 |
| 11 | Se 41 | 0.0044 −0.0026 0.0193 | 1.02 | 4.718 | 14 |
| 12 | Se 45 | 0.0044 −0.0026 0.0193 | 1.65 | 9.331 | 13 |
| 13 | Na 1 | −0.0044 0.0026 −0.0193 | 0.41 | 1.926 | 14 |
| 14 | Na 5 | −0.0044 0.0026 −0.0193 | 0.46 | 2.381 | 14 |
| 15 | Zn 9 | −0.0044 0.0026 −0.0193 | 0.92 | 2.617 | 14 |
| 16 | Zn 13 | −0.0044 0.0026 −0.0193 | 0.70 | 5.589 | 14 |
| 17 | Zn 17 | −0.0044 0.0026 −0.0193 | 1.49 | 6.441 | 14 |
| 18 | Zn 21 | −0.0044 0.0026 −0.0193 | 0.39 | 1.901 | 14 |
| 19 | Zn 25 | −0.0044 0.0026 −0.0193 | 1.36 | 6.667 | 14 |
| 20 | As 29 | −0.0044 0.0026 −0.0193 | 1.22 | 6.958 | 14 |
| 21 | As 33 | −0.0044 0.0026 −0.0193 | 1.04 | 5.936 | 14 |
| 22 | Se 37 | −0.0044 0.0026 −0.0193 | 0.96 | 4.414 | 14 |
| 23 | Se 41 | −0.0044 0.0026 −0.0193 | 0.84 | 4.646 | 14 |
| 24 | Se 45 | −0.0044 0.0026 −0.0193 | 2.16 | 9.750 | 14 |

## The run that the report quotes

```
DAV:   8    -0.514048284385E+03    0.16479E-03   -0.25327E-04  3375   0.291E-01    0.139E-02
DAV:   9    -0.514048199863E+03    0.84522E-04   -0.13076E-04  3480   0.111E-01    0.747E-03
DAV:  10    -0.514048194935E+03    0.49279E-05   -0.34435E-05  2715   0.110E-01    0.299E-03
DAV:  11    -0.514048188173E+03    0.67625E-05   -0.65639E-06  2295   0.287E-02    0.139E-03
DAV:  12    -0.514048178196E+03    0.99769E-05   -0.91711E-07  1560   0.164E-02    0.828E-04
DAV:  13    -0.514048176481E+03    0.17145E-05   -0.67354E-07  1515   0.119E-02    0.343E-04
DAV:  14    -0.514048175513E+03    0.96871E-06   -0.31871E-07  1515   0.647E-03
   1 F= -.51404818E+03 E0= -.51404818E+03  d E =-.454102E-22
```

```
  FREE ENERGIE OF THE ION-ELECTRON SYSTEM (eV)
  ---------------------------------------------------
  free  energy   TOTEN  =      -514.04817551 eV

  energy  without entropy=     -514.04817551  energy(sigma->0) =     -514.04817551
 POSITION                                       TOTAL-FORCE (eV/Angst)
 -----------------------------------------------------------------------------------
      0.00000     -7.05364      7.03997         0.003625     -0.002093     -0.001111
     -2.03621     -3.52682      7.03997         0.003880     -0.002929     -0.001005
      2.03621     -3.52682      7.03997         0.004341     -0.002506     -0.000160
      4.07242     -7.05364      7.03997         0.004476     -0.001896     -0.001005
     -2.03621     -5.87803     17.60811        -0.000946      0.000546      0.003615
     -4.07242     -2.35121     17.60811         0.000376      0.001075      0.003542
     -0.00000     -2.35121     17.60811        -0.002167      0.001251      0.003650
      2.03621     -5.87803     17.60811        -0.000743     -0.000863      0.003542
     -0.00000     -7.05364     15.42098         0.001564     -0.000903      0.014652
     -2.03621     -3.52682     15.42098         0.000005      0.001197      0.014827
      2.03621     -3.52682     15.42098         0.000923     -0.000533      0.011157
      4.07242     -7.05364     15.42098        -0.001034     -0.000603      0.014827
      0.00000     -4.70243     13.07208        -0.023568     -0.011443     -0.040613
      2.03621     -8.22925     13.07208        -0.000943      0.000544     -0.025138
      6.10863     -8.22925     13.07208        -0.001874      0.026132     -0.040613
      4.07242     -4.70243     13.07208         0.004286     -0.002475     -0.033390
     -6.10863     -1.17561      4.15383        -0.000044      0.000056      0.011453
     -4.07242     -4.70243      4.15383        -0.000118      0.000068      0.011543
      0.00000     -4.70243      4.15383        -0.000070      0.000010      0.011453
     -2.03621     -1.17561      4.15383        -0.000148      0.000085      0.012211
     -2.03621     -5.87804      2.10583        -0.000558      0.000322      0.004354
     -4.07242     -2.35122      2.10583        -0.001021      0.000114      0.004792
     -0.00000     -2.35122      2.10583        -0.000157      0.000091      0.004666
      2.03621     -5.87804      2.10583        -0.000609      0.000827      0.004792
     -2.03621     -5.87803      9.80315        -0.000892      0.000515     -0.096737
     -4.07242     -2.35121      9.80315        -0.001053     -0.001554     -0.003651
      0.00000     -2.35121      9.80315         0.001613     -0.000932     -0.003198
      2.03621     -5.87803      9.80315         0.000820      0.001689     -0.003651
     -6.10863     -1.17561      1.68753         0.000604     -0.000339     -0.014025
     -4.07242     -4.70243      1.68753         0.000616     -0.000356     -0.013999
      0.00000     -4.70243      1.68753         0.000595     -0.000353     -0.014025
     -2.03621     -1.17561      1.68753         0.000616     -0.000355     -0.015835
      0.00000     -4.70243     15.56320        -0.006597     -0.004448     -0.012875
      2.03621     -8.22925     15.56320         0.000405     -0.000234     -0.003614
      6.10863     -8.22925     15.56320         0.000553      0.007937     -0.012875
      4.07242     -4.70243     15.56320         0.006104     -0.003524     -0.011111
     -6.10863     -1.17561      8.90579         0.000449     -0.005716     -0.005021
     -4.07242     -4.70243      8.90579        -0.007204      0.004159     -0.007669
     -0.00000     -4.70243      8.90579         0.005175      0.002469     -0.005021
     -2.03621     -1.17561      8.90579         0.000032     -0.000019      0.002757
     -2.03621     -5.87803      5.12817        -0.002719      0.001570     -0.004434
     -4.07242     -2.35121      5.12817        -0.002038      0.001731     -0.005014
     -0.00000     -2.35121      5.12817        -0.003168      0.001829     -0.004843
      2.03621     -5.87803      5.12817        -0.002518      0.000899     -0.005014
     -2.04063     -5.87548     12.20950         0.029407     -0.016978      0.204081
     -4.07242     -2.35121     12.22884        -0.002713      0.005830      0.014664
     -0.00000     -2.35121     12.22884        -0.001161      0.000671      0.014405
      2.03621     -5.87803     12.22884        -0.006405     -0.000565      0.014664
 -----------------------------------------------------------------------------------
    total drift:                                0.018251     -0.012389      0.029058
```

## Frequencies at the wave vectors that the supercell holds, in THz

(0.500, 0.500, 0.500): 1.44 1.66 1.72 1.86 2.05 2.08 2.19 2.33 2.36 2.73 2.78 3.11 3.72 4.10 4.20 4.42 4.60 4.62 4.71 4.76 5.05 5.06 5.21 5.34 5.41 5.54 5.56 5.69 5.87 6.35 6.66 6.78 7.40 7.76 7.98 8.62

Further known sources of error: the phonons' missing dipole–dipole term.
